# A search for the first reaction for F1-1: Li20Zr2Ti

Its self-consistent runs, the preliminary ones and those for corrections included. Energies and band edges depend on the cutoff and k-points, and different programs and functionals share no zero
| Program | Functional | Cutoff (eV) | Cell | Å³/atom | k-points | Energy (eV) | Pressure (GPa) | Largest force (eV/Å) |
| --- | --- | --- | --- | --- | --- | --- | --- | --- |
| VASP | r2scan+rvv10 (spin) | 500 | Mg4O8 | 9.434 | 8 | −85.56784 |  | 0.1088 |
| VASP | r2scan+rvv10 | 600 | Mg4O8 | 9.289 | 6 | −85.58660 | 0.085 | 0.0065 |
| VASP | r2scan+rvv10 | 600 | Mg4O8 | 9.289 | 22 | −85.58614 | 0.089 | 0.0067 |
| VASP | r2scan+rvv10 (spin) | 500 | Mg1O1 | 9.263 | 16 | −15.89598 |  | 0.0000 |
| VASP | r2scan+rvv10 | 600 | Mg1O1 | 9.173 | 16 | −15.89379 | 0.041 | 0.0000 |
| VASP | r2scan+rvv10 | 600 | Mg1O1 | 9.173 | 47 | −15.89402 | 0.042 | 0.0000 |
| VASP | r2scan+rvv10 (spin) | 500 | Mg12O12 | 9.341 | 7 | −189.66485 |  | 0.0317 |
| VASP | r2scan+rvv10 | 600 | Mg12O12 | 9.227 | 6 | −189.64492 | 0.024 | 0.0032 |
| VASP | r2scan+rvv10 | 600 | Mg12O12 | 9.227 | 14 | −189.64770 | 0.016 | 0.0028 |
| VASP | r2scan+rvv10 (spin) | 500 | Mg8O8 | 9.372 | 8 | −126.07959 |  | 0.0653 |
| VASP | r2scan+rvv10 | 600 | Mg8O8 | 9.251 | 8 | −126.07333 | 0.035 | 0.0068 |
| VASP | r2scan+rvv10 | 600 | Mg8O8 | 9.251 | 21 | −126.07379 | 0.041 | 0.0067 |
| VASP | r2scan+rvv10 (spin) | 500 | Li4Mg2 | 20.541 | 12 | −24.58375 |  | 0.0532 |
| VASP | r2scan+rvv10 | 600 | Li4Mg2 | 20.203 | 18 | −24.60467 | −0.000 | 0.0128 |
| VASP | r2scan+rvv10 | 600 | Li4Mg2 | 20.356 | 22 | −24.48304 | −0.011 | 0.0162 |
| VASP | r2scan+rvv10 | 600 | Li4Mg2 | 20.356 | 84 | −24.47140 | −0.139 | 0.0398 |
| VASP | r2scan+rvv10 (spin) | 500 | Zr12O4 | 17.983 | 5 | −339.77475 |  | 0.1059 |
| VASP | r2scan+rvv10 | 600 | Zr12O4 | 17.847 | 8 | −340.09694 | 0.002 | 0.0029 |
| VASP | r2scan+rvv10 (spin) | 500 | Zr12O4 | 17.847 | 14 | −339.82704 |  | 0.0341 |
| VASP | r2scan+rvv10 | 500 | Zr12O4 | 17.847 | 14 | −339.82704 |  | 0.0330 |
| VASP | r2scan+rvv10 | 600 | Zr12O4 | 17.847 | 28 | −340.10633 | 0.061 | 0.0411 |
| VASP | r2scan+rvv10 (spin) | 500 | Li8Zr1O6 | 8.855 | 10 | −127.60373 |  | 0.0792 |
| VASP | r2scan+rvv10 | 600 | Li8Zr1O6 | 8.795 | 5 | −127.64680 | 0.005 | 0.0074 |
| VASP | r2scan+rvv10 | 600 | Li8Zr1O6 | 8.795 | 35 | −127.64692 | 0.008 | 0.0074 |
| VASP | r2scan+rvv10 (spin) | 500 | Zr1Ti2O1 | 14.832 | 21 | −66.23544 |  | 0.1474 |
| VASP | r2scan+rvv10 | 600 | Zr1Ti2O1 | 14.679 | 30 | −66.29400 | 0.055 | 0.0017 |
| VASP | r2scan+rvv10 (spin) | 500 | Zr1Ti2O1 | 14.679 | 80 | −66.25415 |  | 0.0802 |
| VASP | r2scan+rvv10 | 500 | Zr1Ti2O1 | 14.679 | 80 | −66.25415 |  | 0.0826 |
| VASP | r2scan+rvv10 | 600 | Zr1Ti2O1 | 14.679 | 325 | −66.30221 | 0.055 | 0.0618 |
| VASP | r2scan+rvv10 (spin) | 500 | Li3Mg1 | 20.496 | 8 | −16.31315 |  | 0.0000 |
| VASP | r2scan+rvv10 (spin) | 600 | Li3Mg1 | 19.730 | 10 | −16.24262 | −0.028 | 0.0000 |
| VASP | r2scan+rvv10 | 600 | Li3Mg1 | 19.730 | 60 | −16.27763 | 0.574 | 0.0000 |
| VASP | r2scan+rvv10 (spin) | 500 | Li16O8 | 7.962 | 12 | −159.20865 |  | 0.0279 |
| VASP | r2scan+rvv10 | 600 | Li16O8 | 7.965 | 8 | −159.26018 | −0.021 | 0.0316 |
| VASP | r2scan+rvv10 | 600 | Li16O8 | 7.965 | 27 | −159.26097 | −0.023 | 0.0314 |
| VASP | r2scan+rvv10 (spin) | 500 | Zr12O3 | 19.194 | 5 | −327.84216 |  | 0.1400 |
| VASP | r2scan+rvv10 | 600 | Zr12O3 | 19.019 | 5 | −328.13435 | 0.130 | 0.0130 |
| VASP | r2scan+rvv10 | 600 | Zr12O3 | 18.999 | 8 | −328.15740 | 0.009 | 0.0086 |
| VASP | r2scan+rvv10 (spin) | 500 | Zr12O3 | 18.999 | 18 | −327.87903 |  | 0.0337 |
| VASP | r2scan+rvv10 | 500 | Zr12O3 | 18.999 | 18 | −327.87902 |  | 0.0325 |
| VASP | r2scan+rvv10 | 600 | Zr12O3 | 18.999 | 35 | −328.15351 | 0.038 | 0.0404 |
| VASP | r2scan+rvv10 (spin) | 500 | Li2Mg2 | 20.220 | 16 | −16.35180 |  | 0.0297 |
| VASP | r2scan+rvv10 | 600 | Li2Mg2 | 20.076 | 24 | −16.35691 | 0.005 | 0.0063 |
| VASP | r2scan+rvv10 | 600 | Li2Mg2 | 20.076 | 245 | −16.38837 | −0.065 | 0.0062 |
| VASP | r2scan+rvv10 (spin) | 500 | Li2Mg2 | 20.095 | 16 | −16.34070 |  | 0.0060 |
| VASP | r2scan+rvv10 (spin) | 600 | Li2Mg2 | 20.082 | 30 | −16.42769 | −0.032 | 0.0007 |
| VASP | r2scan+rvv10 (spin) | 600 | Li2Mg2 | 20.082 | 30 | −16.42769 | −0.032 | 0.0008 |
| VASP | r2scan+rvv10 | 600 | Li2Mg2 | 20.141 | 26 | −16.36552 | −0.021 | 0.0000 |
| VASP | r2scan+rvv10 | 600 | Li2Mg2 | 20.141 | 230 | −16.37656 | −0.076 | 0.0000 |
| VASP | r2scan+rvv10 (spin) | 500 | Zr10O4 | 17.092 | 12 | −290.87037 |  | 0.2214 |
| VASP | r2scan+rvv10 | 600 | Zr10O4 | 16.985 | 14 | −291.13622 | −0.076 | 0.0135 |
| VASP | r2scan+rvv10 (spin) | 500 | Zr10O4 | 16.985 | 36 | −290.87591 |  | 0.0434 |
| VASP | r2scan+rvv10 | 500 | Zr10O4 | 16.985 | 36 | −290.87591 |  | 0.0420 |
| VASP | r2scan+rvv10 | 600 | Zr10O4 | 16.985 | 70 | −291.10618 | −0.039 | 0.0511 |
| VASP | r2scan+rvv10 (spin) | 500 | Li12Zr4O14 | 10.456 | 8 | −311.11668 |  | 0.0637 |
| VASP | r2scan+rvv10 | 600 | Li12Zr4O14 | 10.348 | 6 | −311.26171 | 0.017 | 0.0254 |
| VASP | r2scan+rvv10 | 600 | Li12Zr4O14 | 10.348 | 23 | −311.26256 | 0.037 | 0.0278 |
